# Thermodynamic integration for F1-1: Ba12Mg7Be2As6Cl24

Its self-consistent runs, the preliminary ones and those for corrections included. Energies and band edges depend on the cutoff and k-points, and different programs and functionals share no zero
| Program | Functional | Cutoff (eV) | Cell | Å³/atom | k-points | Energy (eV) | Pressure (GPa) | Largest force (eV/Å) |
| --- | --- | --- | --- | --- | --- | --- | --- | --- |
| VASP | r2scan+rvv10 | 600 | Ba12Mg7Be2As6Cl24 | 28.406 | 6 | −703.05403 | 0.082 | 0.0136 |
| VASP | r2scan+rvv10 | 600 | Ba24Mg14Be4As12Cl48 | 39.119 | 3 | −1345.89401 | −1.308 | 3.9680 |
| VASP | r2scan+rvv10 | 600 | Ba24Mg14Be4As12Cl48 | 40.398 | 3 | −1338.00141 | −0.829 | 8.3514 |
| VASP | r2scan+rvv10 | 600 | Ba24Mg14Be4As12Cl48 | 32.652 | 2 | −1371.79066 | −0.056 | 3.1088 |
| VASP | r2scan+rvv10 | 600 | Ba24Mg14Be4As12Cl48 | 29.316 | 2 | −1398.47960 | −0.337 | 1.8551 |
| VASP | r2scan+rvv10 | 600 | Ba24Mg14Be4As12Cl48 | 34.609 | 3 | −1364.59682 | −0.736 | 3.7464 |
| VASP | r2scan+rvv10 | 600 | Ba24Mg14Be4As12Cl48 | 43.255 | 3 | −1339.14233 | −1.313 | 4.8577 |
| VASP | r2scan+rvv10 | 600 | Ba24Mg14Be4As12Cl48 | 39.603 | 2 | −1348.54240 | −1.542 | 2.6269 |
| VASP | r2scan+rvv10 | 600 | Ba24Mg14Be4As12Cl48 | 33.176 | 2 | −1375.17070 | −1.156 | 4.0908 |
| VASP | r2scan+rvv10 | 600 | Ba24Mg14Be4As12Cl48 | 42.913 | 3 | −1336.14965 | −0.702 | 3.3812 |
| VASP | r2scan+rvv10 | 600 | Ba24Mg14Be4As12Cl48 | 32.867 | 3 | −1380.87627 | −0.702 | 2.7208 |
| VASP | r2scan+rvv10 | 600 | Ba24Mg14Be4As12Cl48 | 30.190 | 2 | −1394.42709 | −0.560 | 1.9692 |
| VASP | r2scan+rvv10 | 600 | Ba24Mg14Be4As12Cl48 | 29.846 | 2 | −1390.40235 | 0.024 | 2.3723 |
| VASP | r2scan+rvv10 | 600 | Ba24Mg14Be4As12Cl48 | 34.738 | 3 | −1364.30263 | −0.692 | 4.4640 |
